# Phonons of Cs3SbO4 in DFT: Cs5NaSb2O8

Calculated with VASP (r²SCAN+rVV10) and phonopy.

## The displacements

| Run | Atom | Displacement (Å) | Energy above the undisplaced cell (meV) | Restoring force over displacement (eV/Å²) | Electronic steps |
| --- | --- | --- | --- | --- | --- |
| 1 | O 1 | 0.0000 0.0161 0.0119 | 1.41 | 5.519 | 17 |
| 2 | O 1 | 0.0200 0.0000 0.0000 | 4.42 | 20.411 | 40 |
| 3 | O 9 | 0.0000 0.0161 0.0119 | 1.58 | 6.003 | 13 |
| 4 | O 9 | 0.0200 0.0000 0.0000 | 3.27 | 16.721 | 12 |
| 5 | O 17 | 0.0000 0.0161 0.0119 | 6.57 | 29.053 | 12 |
| 6 | O 17 | 0.0000 −0.0161 0.0119 | 1.30 | 4.882 | 12 |
| 7 | O 17 | 0.0200 0.0000 0.0000 | 1.00 | 2.232 | 14 |
| 8 | Sb 33 | 0.0000 0.0161 0.0119 | 8.54 | 40.659 | 12 |
| 9 | Sb 33 | 0.0200 0.0000 0.0000 | 8.34 | 40.133 | 14 |
| 10 | Cs 41 | 0.0000 0.0161 0.0119 | 1.02 | 2.831 | 12 |
| 11 | Cs 41 | 0.0000 −0.0161 0.0119 | 0.76 | 2.015 | 13 |
| 12 | Cs 41 | 0.0200 0.0000 0.0000 | 0.71 | 2.067 | 12 |
| 13 | Cs 57 | 0.0000 0.0161 0.0119 | 0.96 | 2.455 | 11 |
| 14 | Cs 57 | 0.0200 0.0000 0.0000 | 0.80 | 2.729 | 12 |
| 15 | O 1 | 0.0000 −0.0161 −0.0119 | 1.64 | 5.548 | 14 |
| 16 | O 1 | −0.0200 0.0000 0.0000 | 3.99 | 18.953 | 43 |
| 17 | O 9 | 0.0000 −0.0161 −0.0119 | 1.65 | 5.999 | 12 |
| 18 | O 9 | −0.0200 0.0000 0.0000 | 4.18 | 17.945 | 14 |
| 19 | O 17 | 0.0000 −0.0161 −0.0119 | 5.25 | 26.154 | 20 |
| 20 | O 17 | 0.0000 0.0161 −0.0119 | 1.48 | 4.858 | 11 |
| 21 | O 17 | −0.0200 0.0000 0.0000 | 0.71 | 2.208 | 12 |
| 22 | Sb 33 | 0.0000 −0.0161 −0.0119 | 9.11 | 43.513 | 13 |
| 23 | Sb 33 | −0.0200 0.0000 0.0000 | 8.24 | 40.238 | 12 |
| 24 | Cs 41 | 0.0000 −0.0161 −0.0119 | 0.94 | 2.837 | 13 |
| 25 | Cs 41 | 0.0000 0.0161 −0.0119 | 0.89 | 2.059 | 12 |
| 26 | Cs 41 | −0.0200 0.0000 0.0000 | 0.97 | 2.164 | 12 |
| 27 | Cs 57 | 0.0000 −0.0161 −0.0119 | 0.85 | 2.461 | 12 |
| 28 | Cs 57 | −0.0200 0.0000 0.0000 | 0.86 | 2.838 | 13 |

## The run that the report quotes

```
DAV:   6    -0.112974669360E+04    0.90532E-02   -0.44119E-02  1224   0.233E+00    0.383E-01
DAV:   7    -0.112974775396E+04   -0.10604E-02   -0.87693E-03  1240   0.331E-01    0.174E-01
DAV:   8    -0.112974801661E+04   -0.26265E-03   -0.12372E-03  1264   0.157E-01    0.150E-01
DAV:   9    -0.112974766261E+04    0.35400E-03   -0.13093E-03  1200   0.316E-01    0.344E-02
DAV:  10    -0.112974770363E+04   -0.41024E-04   -0.41038E-04  1168   0.706E-02    0.445E-02
DAV:  11    -0.112974768966E+04    0.13974E-04   -0.56072E-05   944   0.326E-02    0.142E-02
DAV:  12    -0.112974768928E+04    0.37544E-06   -0.54371E-06   592   0.180E-02
   1 F= -.11297477E+04 E0= -.11297477E+04  d E =-.578939E-24
```

```
  FREE ENERGIE OF THE ION-ELECTRON SYSTEM (eV)
  ---------------------------------------------------
  free  energy   TOTEN  =     -1129.74768928 eV

  energy  without entropy=    -1129.74768928  energy(sigma->0) =    -1129.74768928
 POSITION                                       TOTAL-FORCE (eV/Angst)
 -----------------------------------------------------------------------------------
      3.39654      2.28867      6.31710        -0.359953     -0.000000      0.214419
      3.39654     -6.86602      6.31710        -0.008937     -0.000000      0.010499
      9.79026      2.28867      3.88575         0.002909     -0.000000     -0.010997
      9.79026      2.28867     10.68765        -0.001957     -0.000000     -0.008625
      9.39091     -2.28867      7.28670         0.009003     -0.001599     -0.009011
      9.39091      6.86602      7.28670         0.009003      0.001599     -0.009011
      2.99718     -2.28867      9.71806         0.004502     -0.000771      0.011043
      2.99718     -2.28867      2.91615         0.004502      0.000771      0.011043
      6.45134      2.28867      6.42964        -0.280022      0.000000     -0.185771
      6.45134     -6.86602      6.42964         0.016702     -0.000000      0.001054
      0.05762      2.28867      3.77321         0.029229     -0.000000     -0.003241
      0.05762      2.28867     10.57512         0.022717     -0.000000     -0.006296
      6.33610     -2.28867      7.17416        -0.022576     -0.000929     -0.002920
      6.33610      6.86602      7.17416        -0.022576      0.000929     -0.002920
     12.72982     -2.28867      9.83059        -0.016820     -0.000658      0.003617
     12.72982     -2.28867      3.02869        -0.016820      0.000658      0.003617
      4.99252      0.73095      4.19461        -0.063253     -0.011070     -0.011895
      4.99252      0.73095     10.99651        -0.010119     -0.018329     -0.016582
     11.38625      3.84640      6.00824        -0.000913      0.017189      0.016643
     11.38625     -5.30829      6.00824        -0.005521      0.017509      0.015827
      7.79492     -3.84640      9.40919         0.006554     -0.016007      0.013885
      7.79492      5.30829      9.40919         0.007367     -0.015968      0.017151
      1.40120     -0.73095      7.59556         0.009130      0.021553     -0.018934
      1.40120     -0.73095      0.79366         0.007643      0.016688     -0.015388
      7.79492     -0.73095      9.40919         0.007367      0.015968      0.017151
      7.79492     -0.73095      2.60729         0.006554      0.016007      0.013885
      1.40120     -3.84640      7.59556         0.007643     -0.016688     -0.015388
      1.40120      5.30829      7.59556         0.009130     -0.021553     -0.018934
      4.99252      3.84640      4.19461        -0.063253      0.011070     -0.011895
      4.99252     -5.30829      4.19461        -0.010119      0.018329     -0.016582
     11.38625      0.73095      6.00824        -0.000913     -0.017189      0.016643
     11.38625      0.73095     12.81015        -0.005521     -0.017509      0.015827
      4.94383      2.28867      5.25780         0.802015     -0.000000     -0.025131
      4.96383     -6.86602      5.25780         0.002534     -0.000000      0.007852
     11.35755      2.28867      4.94506        -0.016862     -0.000000     -0.007964
     11.35755      2.28867     11.74696        -0.007059     -0.000000     -0.007974
      7.82361     -2.28867      8.34601         0.003447      0.000656     -0.007408
      7.82361      6.86602      8.34601         0.003447     -0.000656     -0.007408
      1.42989     -2.28867      8.65875         0.002066     -0.002218      0.008630
      1.42989     -2.28867      1.85684         0.002066      0.002218      0.008630
      4.52032     -4.52418      8.15742         0.008785     -0.003476     -0.000897
      4.52032      4.63051      8.15742         0.016059     -0.000849      0.003834
     10.91404     -0.05316      8.84734         0.003328      0.003654     -0.000656
     10.91404     -0.05316      2.04543         0.003699      0.003805     -0.000356
      8.26712      0.05316      5.44639        -0.019054      0.008479      0.001254
      8.26712      0.05316     12.24829        -0.006607     -0.003480     -0.000640
      1.87340      4.52418      4.75647        -0.020590      0.018650     -0.004830
      1.87340     -4.63051      4.75647        -0.005913      0.002975      0.001133
      8.26712      4.52418      5.44639        -0.019054     -0.008479      0.001254
      8.26712     -4.63051      5.44639        -0.006607      0.003480     -0.000640
      1.87340      0.05316      4.75647        -0.020590     -0.018650     -0.004830
      1.87340      0.05316     11.55837        -0.005913     -0.002975      0.001133
      4.52032     -0.05316      8.15742         0.016059      0.000849      0.003834
      4.52032     -0.05316      1.35552         0.008785      0.003476     -0.000897
     10.91404     -4.52418      8.84734         0.003699     -0.003805     -0.000356
     10.91404      4.63051      8.84734         0.003328     -0.003654     -0.000656
      5.42058     -2.28867     11.22092         0.005012     -0.000735     -0.003816
      5.42058     -2.28867      4.41901         0.005012      0.000735     -0.003816
     11.81431      6.86602      5.78384        -0.000933      0.000460      0.005458
     11.81431     -2.28867      5.78384        -0.000933     -0.000460      0.005458
      7.36686      2.28867      2.38289        -0.007874     -0.000000      0.019549
      7.36686      2.28867      9.18479        -0.004874     -0.000000     -0.004951
      0.97314     -6.86602      7.81996        -0.002388     -0.000000     -0.006509
      0.97314      2.28867      7.81996        -0.014773     -0.000000      0.003805
 -----------------------------------------------------------------------------------
    total drift:                               -0.005550      0.000000      0.000461
```

## Frequencies at the wave vectors that the supercell holds, in THz

(0.500, 0.500, 0.000): 0.83 0.83 0.92 0.92 1.07 1.07 1.20 1.20 1.22 1.22 1.41 1.41 1.41 1.41 1.55 1.55 1.58 1.58 1.70 1.70 1.77 1.77 1.81 1.81 1.95 1.95 2.03 2.03 2.22 2.22 2.30 2.30 2.46 2.46 2.58 2.58 2.63 2.63 2.63 2.63 2.69 2.69 2.96 2.96 3.01 3.01 3.09 3.09 3.35 3.35 3.35 3.35 3.38 3.38 3.43 3.43 3.58 3.58 3.68 3.68 6.87 6.87 7.02 7.02 7.07 7.07 7.40 7.40 7.95 7.95 8.14 8.14 8.60 8.60 8.63 8.63 8.93 8.93 9.48 9.48 21.05 21.05 21.08 21.08 21.31 21.31 21.32 21.32 21.76 21.76 21.79 21.79 21.79 21.79 22.09 22.09

Further known sources of error: the electrons' incomplete convergence.
